# Phonons of ZnI2 in DFT: ZnFeNiI6

Calculated with VASP (r²SCAN+rVV10) and phonopy.

## The displacements

| Run | Atom | Displacement (Å) | Energy above the undisplaced cell (meV) | Restoring force over displacement (eV/Å²) | Electronic steps |
| --- | --- | --- | --- | --- | --- |
| 1 | Zn 1 | 0.0000 −0.0200 0.0000 | 1.10 | 5.684 | 30 |
| 2 | Zn 1 | −0.0200 0.0000 0.0000 | 0.92 | 4.973 | 16 |
| 3 | Zn 1 | 0.0084 −0.0084 −0.0161 | 1.03 | 4.579 | 36 |
| 4 | I 17 | 0.0000 −0.0200 0.0000 | −0.04 | 5.380 | 44 |
| 5 | I 17 | −0.0200 0.0000 0.0000 | 0.44 | 3.844 | 14 |
| 6 | I 17 | 0.0084 −0.0084 −0.0161 | 0.90 | 5.914 | 14 |
| 7 | I 33 | 0.0084 −0.0084 −0.0161 | 0.85 | 5.947 | 32 |
| 8 | I 33 | 0.0000 −0.0200 0.0000 | 0.77 | 3.909 | 28 |
| 9 | I 41 | 0.0084 −0.0084 −0.0161 | −0.53 | 4.011 | 22 |
| 10 | I 41 | 0.0000 −0.0200 0.0000 | 0.83 | 4.140 | 15 |
| 11 | Zn 1 | 0.0000 0.0200 0.0000 | 1.04 | 5.259 | 21 |
| 12 | Zn 1 | 0.0200 0.0000 0.0000 | 1.01 | 5.162 | 25 |
| 13 | Zn 1 | −0.0084 0.0084 0.0161 | 0.88 | 5.278 | 32 |
| 14 | I 17 | 0.0000 0.0200 0.0000 | 2.09 | 5.125 | 31 |
| 15 | I 17 | 0.0200 0.0000 0.0000 | 0.96 | 3.776 | 16 |
| 16 | I 17 | −0.0084 0.0084 0.0161 | 1.38 | 5.611 | 31 |
| 17 | I 33 | −0.0084 0.0084 0.0161 | 1.47 | 5.598 | 49 |
| 18 | I 41 | −0.0084 0.0084 0.0161 | 1.62 | 3.804 | 45 |
| 19 | I 33 | 0.0000 0.0200 0.0000 | 0.78 | 3.882 | 14 |
| 20 | I 41 | 0.0000 0.0200 0.0000 | 0.77 | 4.097 | 22 |

## The run that the report quotes

```
DAV:  24    -0.946765170889E+03    0.37371E-04   -0.15847E-05   520   0.215E-01    0.494E-02
DAV:  25    -0.946765093578E+03    0.77311E-04   -0.44556E-04   720   0.902E-01    0.156E-02
DAV:  26    -0.946765100134E+03   -0.65559E-05   -0.15058E-04   592   0.152E-01    0.121E-02
DAV:  27    -0.946765101119E+03   -0.98521E-06   -0.28906E-05   576   0.332E-02    0.121E-02
DAV:  28    -0.946765098719E+03    0.24002E-05   -0.32157E-07   312   0.315E-02    0.107E-02
DAV:  29    -0.946765100517E+03   -0.17983E-05   -0.56751E-06   368   0.943E-02    0.121E-02
DAV:  30    -0.946765100250E+03    0.26757E-06   -0.59982E-06   472   0.120E-02
   1 F= -.94676510E+03 E0= -.94676510E+03  d E =-.192379E-16
```

```
  FREE ENERGIE OF THE ION-ELECTRON SYSTEM (eV)
  ---------------------------------------------------
  free  energy   TOTEN  =      -946.76510025 eV

  energy  without entropy=     -946.76510025  energy(sigma->0) =     -946.76510025
 POSITION                                       TOTAL-FORCE (eV/Angst)
 -----------------------------------------------------------------------------------
     -1.53020    -10.84994    -10.33473         0.001980      0.116035      0.004021
    -10.82994     -1.53020     -1.46477        -0.002009     -0.000590     -0.007326
     -1.37912    -10.67887     -1.46477         0.001796     -0.002201     -0.000267
     -7.63473    -13.58819     -7.36452        -0.006120     -0.006996     -0.004016
     -4.57433    -10.82994     -7.36452         0.011687      0.015021     -0.008937
     -1.37912     -7.63473     -4.43498        -0.007722     -0.008571      0.003022
      1.37912     -4.57433     -4.43498         0.007585      0.006971      0.004379
      1.53020    -13.58819    -10.33473         0.005633     -0.002189     -0.004509
      1.53020     -7.48366     -7.36452         0.007141     -0.007085     -0.000514
     -7.48366    -10.67887     -4.43498        -0.003662      0.008469     -0.000707
     -4.72541    -13.73927     -4.43498         0.007751     -0.009929      0.009063
     -4.57433    -16.93448    -10.33473        -0.002479     -0.003768      0.004439
      4.57433     -7.48366    -10.33473         0.000707      0.001883      0.004208
     -4.72541     -4.57433     -1.46477        -0.006996      0.007202      0.000017
     -7.48366     -7.63473     -1.46477         0.007757     -0.004544     -0.011136
     -1.53020     -4.72541     -7.36452        -0.008072      0.004645     -0.007673
     -5.97286     -9.14719     -5.91167        -0.018594     -0.047500      0.004533
     -3.06188    -12.07739     -0.01192         0.047243     -0.016052      0.001855
     -9.14719     -0.13167     -0.01192        -0.047335      0.016681      0.002537
      0.13167    -15.27094    -11.78758        -0.017376      0.048520     -0.001141
     -0.13168     -9.14719    -11.78758        -0.003513     -0.085272      0.018900
     -9.14719     -5.97286     -5.88783        -0.046779     -0.015943     -0.001635
     -3.06188     -6.23621     -5.88783         0.047569      0.016708     -0.001835
     -6.23621     -3.06188     -5.91167         0.015972      0.046758      0.001828
      5.97286     -9.16641    -11.78758         0.016336      0.047226     -0.002389
     -3.04266    -12.34074     -5.88783        -0.046895      0.015251     -0.000979
      3.04266    -12.07739     -5.88783         0.045696     -0.016824     -0.002317
     -0.13168    -15.25172     -5.91167         0.016252     -0.046657      0.002337
      0.13167     -9.16641     -5.91167        -0.015775      0.047035      0.002720
     -9.16641     -6.23621     -0.01192         0.018253     -0.007155     -0.020573
     -3.04266     -5.97286     -0.01192        -0.046725     -0.018605      0.004279
     -5.97286    -15.25172    -11.78758        -0.016080     -0.045991     -0.001602
     -9.03274     -9.15680     -2.94987         0.031579      0.001664      0.002158
      3.05227     -9.03274     -8.84962         0.000454      0.032908      0.000422
     -3.05227    -15.38539     -8.84962        -0.000342     -0.031710      0.000251
     -3.17632     -3.05227     -2.94987        -0.030757      0.000051     -0.001997
     -9.28086     -3.05227     -2.94987        -0.032617     -0.000648      0.000094
     -3.05227     -9.28086     -8.84962         0.020331     -0.066855     -0.019537
      3.05227    -15.13728     -8.84962        -0.001918      0.033109     -0.000710
     -2.92821     -9.15680     -2.94987         0.032850     -0.000208      0.000318
     -0.00000     -6.10453     -2.82820         0.000480      0.000516     -0.044837
     -0.00000    -12.20907     -8.72795         0.020711     -0.018924     -0.019015
     -0.00000    -12.20907     -3.07155         0.000155      0.000221      0.045629
     -6.10453    -12.20907     -8.97130        -0.001476     -0.001239      0.045731
     -6.10453     -6.10453     -3.07155        -0.001872     -0.002679      0.045978
     -0.00000     -6.10453     -8.97130        -0.000141      0.000346      0.046320
     -6.10453    -12.20907     -2.82820        -0.000846      0.000384     -0.045858
     -6.10453     -6.10453     -8.72795         0.000186      0.000532     -0.045529
 -----------------------------------------------------------------------------------
    total drift:                               -0.008055     -0.000026     -0.004686
```

## Frequencies at the wave vectors that the supercell holds, in THz

Further known sources of error: the mesh of k-points or wave vectors.
